# Carrier masses: Ba5VSe4N2, polymorph S4

The nominal charges in Ba5VSe4N2 are Ba +2, V +4, Se -2 and N -3.

Band edges (VASP, r²SCAN+U without spin–orbit coupling; interpolated by BoltzTraP2)
| State | Share that it stands for at 300 K | k-points | Valence top (eV) | Conduction bottom (eV) | Gap (eV) | Fit's miss at held-out points (meV) |
| --- | --- | --- | --- | --- | --- | --- |
| S4 | 1.00 | 37 | 4.656 | 5.310 | 0.654 | 3.6 |

Spins
U − J is 1.8 eV on V d, as fixed by matching HSE06's moment in this compound. The moments were started parallel, as in the lowest of the calculated orders, and the cell ended with 4.0 μB. That state is kept at every temperature. That parts the two spins' edges by over 1.2 eV for holes and 23 meV for electrons. Once heat disorders the moments both spins would count alike, which can double a band's effective density of states and add up to (k/e) ln 2 to the size of its Seebeck coefficient.

Effective masses at 300 K and a net doping of 10¹⁷ per cm³, in mₑ (BoltzTraP2; the conductivity mass is the harmonic mean of three perpendicular axes; k and [u v w], a lattice direction within 8°, refer to the cell that was run, which may be oblique and unlike the conventional one, and directions in round brackets are Cartesian in its frame; ± is the largest change with a tenth of the k-points left out)
| State | Carriers | Edge at k | Valleys there, with spin | Band's width (eV) | Conductivity mass | Lightest | Heaviest | Density-of-states mass |
| --- | --- | --- | --- | --- | --- | --- | --- | --- |
| S4 | holes | (0.367, 0.1, 0.5) | 4 | 0.10 | 6.79 ± 0.12 | 4.5 along [−1 1 0] | over 30 along [0 0 1] | 6.1 |
| S4 | electrons | (0, 0, 0) | 1 | 1.24 | 1.05 ± 0.01 | 0.74 along [−1 1 0] | 6.8 along [0 0 1] | 0.95 |

The undoped crystal, with the gap for atoms at rest as these bands have it
| State | T (K) | Gap (eV) | N_c (per cm³) | N_v (per cm³) | Carriers of each kind (per cm³) |
| --- | --- | --- | --- | --- | --- |
| S4 | 300 | 0.65 | 2.3×10¹⁹ | 3.8×10²⁰ | 3.0×10¹⁴ |
| S4 | 600 | 0.65 | 8.4×10¹⁹ | 7.0×10²⁰ | 4.3×10¹⁷ |
| S4 | 900 | 0.65 | 1.7×10²⁰ | 9.6×10²⁰ | 5.9×10¹⁸ |

The doped crystal at 300 K with one time between collisions (none for a conductivity mass over 3, and no Hall factor across an axis with such a mass)
| State | Carriers | Hall factor at 10¹⁷, for a field along the lightest, middle and heaviest axes |
| --- | --- | --- |
| S4 | electrons | none, none, 1.03 |

No mobility from the Boltzmann equation
For holes and electrons: Moments that heat has disordered would scatter the carriers and change their bands, which this calculation leaves out.

The open shells' filling is the one in which this run settled, from one start. If another filling lies lower, the gap could differ, and the masses by far more than their error bars.

Wall time and hardware
VASP, r²SCAN+U, the density and the bands at 37 k-points, with their fit; 48 atoms; 6554 s on 60 CPUs (AMD EPYC)
BoltzTraP2, four fits of the bands with their transport sums; 48 atoms; 10 s on 4 CPUs (AMD EPYC)
BoltzTraP2, one fit with the sums for the Hall factor; 48 atoms; 3 s on 16 CPUs (AMD EPYC)
